# More states and competing phases in DFT: CrGaS3O12

DFT here is VASP in r²SCAN+rVV10.

S2, as DFT relaxed it:
R3; a 8.046, b 8.046, c 21.965, α 90.0, β 90.0, γ 120.0
Cr 3a 0.000 0.000 0.069
Cr 3a 0.333 0.667 0.228
Ga 3a 0.667 0.333 0.198
Ga 3a 0.333 0.667 0.023
S 9b 0.623 0.666 0.130
S 9b 0.671 0.044 0.295
O 9b 0.425 0.527 0.279
O 9b 0.212 0.044 0.124
O 9b 0.348 0.876 0.072
O 9b 0.437 0.242 0.248
O 9b 0.576 0.471 0.147
O 9b 0.791 0.955 0.301
O 9b 0.194 0.438 0.177
O 9b 0.206 0.203 0.021
Cr has 6 O at 1.95–1.98 Å; Ga has 6 O at 1.95 Å; S has 4 O at 1.47–1.48 Å.

The relaxation of S2 on the coarser k-mesh, printed by the script:
step   energy/eV  volume/Å³  force/(eV/Å)  pressure/GPa  cycles
   1  -298.19159    410.799        0.3301         1.842      25
   2  -298.17147    402.634        0.3121         2.881      13
   3  -298.22649    410.965        0.0803        -0.574      17
   4    -298.225    410.455        0.0809        -0.433      13
   5  -298.23454    410.495        0.0424         0.165      13
   6  -298.23526    410.491        0.0056        -0.067      13

VASP's OSZICAR for S2, on the final 4×4×3 k-mesh:
       N       E                     dE             d eps       ncg     rms          rms(c)
DAV:   1     0.494523289971E+04    0.49452E+04   -0.11389E+05 13760   0.196E+03
DAV:   2     0.557518150474E+03   -0.43877E+04   -0.41487E+04 16904   0.997E+02
DAV:   3    -0.325549778282E+03   -0.88307E+03   -0.83450E+03 23496   0.439E+02
DAV:   4    -0.408680982938E+03   -0.83131E+02   -0.81463E+02 25768   0.174E+02
DAV:   5    -0.412794875799E+03   -0.41139E+01   -0.38448E+01 24656   0.326E+01
DAV:   6    -0.413281366119E+03   -0.48649E+00   -0.45982E+00 25720   0.993E+00    0.482E+01
DAV:   7    -0.303289971772E+03    0.10999E+03   -0.94256E+01 24232   0.626E+01    0.276E+01
DAV:   8    -0.298250436303E+03    0.50395E+01   -0.20402E+01 25048   0.271E+01    0.180E+01
DAV:   9    -0.297636009334E+03    0.61443E+00   -0.77716E+00 25272   0.155E+01    0.109E+01
DAV:  10    -0.298161707934E+03   -0.52570E+00   -0.14210E+00 24120   0.124E+01    0.386E+00
DAV:  11    -0.298239136058E+03   -0.77428E-01   -0.19191E-01 23104   0.315E+00    0.141E+00
DAV:  12    -0.298234587222E+03    0.45488E-02   -0.10542E-01 25232   0.385E+00    0.794E-01
DAV:  13    -0.298235786590E+03   -0.11994E-02   -0.13947E-02 24208   0.856E-01    0.525E-01
DAV:  14    -0.298236891601E+03   -0.11050E-02   -0.30521E-03 24376   0.264E-01    0.414E-01
DAV:  15    -0.298236834613E+03    0.56988E-04   -0.11583E-03 25528   0.200E-01    0.201E-01
DAV:  16    -0.298236761922E+03    0.72691E-04   -0.54030E-04 24552   0.182E-01    0.168E-01
DAV:  17    -0.298236465354E+03    0.29657E-03   -0.20968E-04 21496   0.712E-02    0.530E-02
DAV:  18    -0.298236510505E+03   -0.45151E-04   -0.83936E-05 19480   0.748E-02    0.712E-02
DAV:  19    -0.298236367922E+03    0.14258E-03   -0.28774E-05 14472   0.410E-02    0.972E-03
DAV:  20    -0.298236458614E+03   -0.90692E-04   -0.62612E-06 11368   0.383E-02    0.515E-02
DAV:  21    -0.298236407936E+03    0.50678E-04   -0.39316E-06 11392   0.252E-02    0.195E-02
DAV:  22    -0.298236404982E+03    0.29542E-05   -0.26866E-06 11112   0.249E-02
   1 F= -.29823640E+03 E0= -.29823640E+03  d E =-.164592E-20  mag=     6.0000

S183, as DFT relaxed it:
C2/m; a 7.799, b 15.439, c 6.101, α 90.0, β 90.8, γ 90.0
Cr 2c 0.000 0.000 0.500
Cr 2a 0.000 0.000 0.000
Ga 4g 0.000 0.667 0.000
S 4i 0.646 0.000 0.235
S 8j 0.648 0.669 0.258
O 8j 0.526 0.741 0.225
O 8j 0.756 0.664 0.062
O 8j 0.537 0.922 0.230
O 4i 0.756 0.000 0.040
O 8j 0.231 0.833 0.464
O 4i 0.248 0.000 0.563
O 8j 0.033 0.916 0.246
Cr has 6 O at 1.92–2.04 Å; Ga has 6 O at 1.95–1.99 Å; S has 4 O at 1.41–1.60 Å.

The relaxation of S183 on the coarser k-mesh, printed by the script:
step   energy/eV  volume/Å³  force/(eV/Å)  pressure/GPa  cycles
   1   -296.3766    366.477        0.3632         2.172      23
   2   -296.3417    359.187        0.3513         3.514      14
   3  -296.41573    367.543        0.0539        -0.391      17
   4  -296.41781    367.271        0.0207        -0.076      11

VASP's OSZICAR for S183, on the final 4×4×3 k-mesh:
       N       E                     dE             d eps       ncg     rms          rms(c)
DAV:   1     0.508958160510E+04    0.50896E+04   -0.11317E+05 16312   0.204E+03
DAV:   2     0.581849045104E+03   -0.45077E+04   -0.42635E+04 19800   0.102E+03
DAV:   3    -0.320605789171E+03   -0.90245E+03   -0.84833E+03 27880   0.449E+02
DAV:   4    -0.406725687782E+03   -0.86120E+02   -0.84057E+02 30744   0.178E+02
DAV:   5    -0.411030632074E+03   -0.43049E+01   -0.41140E+01 29192   0.328E+01
DAV:   6    -0.411490664453E+03   -0.46003E+00   -0.43861E+00 30776   0.101E+01    0.482E+01
DAV:   7    -0.301437438654E+03    0.11005E+03   -0.10596E+02 28424   0.630E+01    0.272E+01
DAV:   8    -0.296672258584E+03    0.47652E+01   -0.19134E+01 29912   0.263E+01    0.180E+01
DAV:   9    -0.295940141068E+03    0.73212E+00   -0.70230E+00 29976   0.151E+01    0.108E+01
DAV:  10    -0.296361248558E+03   -0.42111E+00   -0.15153E+00 28624   0.117E+01    0.397E+00
DAV:  11    -0.296424068269E+03   -0.62820E-01   -0.22367E-01 27992   0.338E+00    0.143E+00
DAV:  12    -0.296419423836E+03    0.46444E-02   -0.98339E-02 29472   0.335E+00    0.813E-01
DAV:  13    -0.296421243596E+03   -0.18198E-02   -0.17241E-02 28768   0.897E-01    0.518E-01
DAV:  14    -0.296422021064E+03   -0.77747E-03   -0.36495E-03 29224   0.408E-01    0.352E-01
DAV:  15    -0.296421722930E+03    0.29813E-03   -0.16748E-03 29668   0.244E-01    0.171E-01
DAV:  16    -0.296421768491E+03   -0.45561E-04   -0.10737E-03 28824   0.247E-01    0.175E-01
DAV:  17    -0.296421609333E+03    0.15916E-03   -0.28473E-04 29280   0.767E-02    0.122E-01
DAV:  18    -0.296421499474E+03    0.10986E-03   -0.37440E-04 28168   0.138E-01    0.830E-02
DAV:  19    -0.296421370305E+03    0.12917E-03   -0.48551E-05 19968   0.388E-02    0.216E-02
DAV:  20    -0.296421399954E+03   -0.29649E-04   -0.86146E-06 14120   0.412E-02    0.339E-02
DAV:  21    -0.296421329564E+03    0.70390E-04   -0.52355E-06 13776   0.268E-02    0.141E-02
DAV:  22    -0.296421411320E+03   -0.81756E-04   -0.32040E-06 13528   0.293E-02    0.435E-02
DAV:  23    -0.296421395283E+03    0.16037E-04   -0.25734E-06 13408   0.178E-02    0.332E-02
DAV:  24    -0.296421390889E+03    0.43936E-05   -0.20759E-06 13224   0.220E-02
   1 F= -.29642139E+03 E0= -.29642139E+03  d E =-.864073E-19  mag=     6.0000

CrSO5, as DFT relaxed it:
Pnma; a 6.892, b 6.236, c 7.089, α 90.0, β 90.0, γ 90.0
Cr 4c 0.124 0.250 0.752
S 4c 0.127 0.750 0.866
O 4c 0.304 0.750 0.982
O 4c 0.947 0.750 0.981
O 8d 0.625 0.936 0.761
O 4c 0.374 0.250 0.808
Cr has 6 O at 1.77–1.98 Å; S has 4 O at 1.47–1.48 Å.

The relaxation of CrSO5 on the coarser k-mesh, printed by the script:
step   energy/eV  volume/Å³  force/(eV/Å)  pressure/GPa  cycles
   1   -259.9339    315.094        0.4132        -0.409      21
   2  -260.00133    308.993         0.403         0.911      11
   3  -260.07932    304.935        0.1486        -0.296      11
   4  -260.08197    305.266        0.0271         0.053      12
   5  -260.51055    305.266        0.1168        -0.355      20
   6  -260.49109    299.871        0.1283           0.9      11
   7   -260.5162    304.734        0.0394         0.083      12

VASP's OSZICAR for CrSO5, on the final 4×4×4 k-mesh:
       N       E                     dE             d eps       ncg     rms          rms(c)
DAV:   1     0.513283067787E+04    0.51328E+04   -0.95679E+04 16072   0.207E+03
DAV:   2     0.741550651674E+03   -0.43913E+04   -0.41816E+04 19560   0.109E+03
DAV:   3    -0.214186311398E+03   -0.95574E+03   -0.86953E+03 26428   0.539E+02
DAV:   4    -0.371585473789E+03   -0.15740E+03   -0.15052E+03 28376   0.289E+02
DAV:   5    -0.388166267844E+03   -0.16581E+02   -0.16212E+02 28104   0.799E+01
DAV:   6    -0.390260237220E+03   -0.20940E+01   -0.20468E+01 28184   0.317E+01    0.568E+01
DAV:   7    -0.268571272257E+03    0.12169E+03   -0.60203E+01 26656   0.953E+01    0.323E+01
DAV:   8    -0.263766373104E+03    0.48049E+01   -0.69983E+01 28008   0.987E+01    0.312E+01
DAV:   9    -0.260580395318E+03    0.31860E+01   -0.88873E+00 27096   0.631E+01    0.224E+01
DAV:  10    -0.260826445980E+03   -0.24605E+00   -0.13075E+00 28944   0.167E+01    0.181E+01
DAV:  11    -0.260576108483E+03    0.25034E+00   -0.17879E+00 26928   0.186E+01    0.582E+00
DAV:  12    -0.260503432782E+03    0.72676E-01   -0.35671E-01 27152   0.106E+01    0.175E+00
DAV:  13    -0.260511044689E+03   -0.76119E-02   -0.79340E-02 27992   0.393E+00    0.815E-01
DAV:  14    -0.260513202199E+03   -0.21575E-02   -0.11421E-02 27584   0.109E+00    0.500E-01
DAV:  15    -0.260513179407E+03    0.22792E-04   -0.83073E-03 27936   0.187E+00    0.230E-01
DAV:  16    -0.260513643234E+03   -0.46383E-03   -0.27019E-03 27512   0.446E-01    0.961E-02
DAV:  17    -0.260513705160E+03   -0.61926E-04   -0.40268E-04 27280   0.313E-01    0.540E-02
DAV:  18    -0.260513717119E+03   -0.11959E-04   -0.35299E-05 16128   0.128E-01    0.252E-02
DAV:  19    -0.260513727079E+03   -0.99605E-05   -0.79359E-05 20368   0.753E-02    0.178E-02
DAV:  20    -0.260513723847E+03    0.32326E-05   -0.45142E-06 11312   0.395E-02
   1 F= -.26051372E+03 E0= -.26051372E+03  d E =-.106017E-04  mag=     7.9998

CrO2, as DFT relaxed it:
P42/mnm; a 4.392, b 4.392, c 2.910, α 90.0, β 90.0, γ 90.0
Cr 2b 0.000 0.000 0.500
O 4f 0.197 0.197 0.000
Cr has 6 O at 1.88–1.90 Å.

The relaxation of CrO2 on the coarser k-mesh, printed by the script:
step  energy/eV  volume/Å³  force/(eV/Å)  pressure/GPa  cycles
   1  -69.54626     56.649        0.0017        -2.257      20
   2  -69.55044     56.131        0.0031         0.035      12

VASP's OSZICAR for CrO2, on the final 11×8×8 k-mesh:
       N       E                     dE             d eps       ncg     rms          rms(c)
DAV:   1     0.904352901165E+03    0.90435E+03   -0.31812E+04 21640   0.225E+03
DAV:   2    -0.629180033866E+01   -0.91064E+03   -0.84141E+03 22504   0.107E+03
DAV:   3    -0.107431330295E+03   -0.10114E+03   -0.96073E+02 28320   0.374E+02
DAV:   4    -0.111060517589E+03   -0.36292E+01   -0.35512E+01 27848   0.713E+01
DAV:   5    -0.111149608060E+03   -0.89090E-01   -0.88353E-01 25576   0.108E+01
DAV:   6    -0.111155192101E+03   -0.55840E-02   -0.55676E-02 27328   0.263E+00    0.362E+01
DAV:   7    -0.716274794641E+02    0.39528E+02   -0.22968E+01 24208   0.122E+02    0.193E+01
DAV:   8    -0.705630622792E+02    0.10644E+01   -0.16121E+01 28016   0.104E+02    0.190E+01
DAV:   9    -0.696190111833E+02    0.94405E+00   -0.35367E+00 27000   0.705E+01    0.138E+01
DAV:  10    -0.700093134703E+02   -0.39030E+00   -0.10343E+00 27680   0.368E+01    0.785E+00
DAV:  11    -0.695833265309E+02    0.42599E+00   -0.43814E-01 24944   0.271E+01    0.236E+00
DAV:  12    -0.695573761957E+02    0.25950E-01   -0.15287E-01 27456   0.104E+01    0.636E-01
DAV:  13    -0.695558526434E+02    0.15236E-02   -0.10151E-02 27152   0.179E+00    0.379E-01
DAV:  14    -0.695538251893E+02    0.20275E-02   -0.39629E-03 27240   0.230E+00    0.993E-02
DAV:  15    -0.695538684022E+02   -0.43213E-04   -0.52770E-04 26760   0.456E-01    0.352E-02
DAV:  16    -0.695538876988E+02   -0.19297E-04   -0.43954E-05 25816   0.129E-01    0.236E-02
DAV:  17    -0.695538859012E+02    0.17976E-05   -0.96658E-06 16488   0.999E-02
   1 F= -.69553886E+02 E0= -.69551331E+02  d E =-.510987E-02  mag=     3.9998

SO2, as DFT relaxed it:
Aea2; a 5.858, b 5.778, c 6.016, α 90.0, β 90.0, γ 90.0
S 4a 0.500 0.000 0.494
O 8b 0.355 0.153 0.621
S has 2 O at 1.44 Å.

The relaxation of SO2 on the coarser k-mesh, printed by the script:
step  energy/eV  volume/Å³  force/(eV/Å)  pressure/GPa  cycles
   1  -45.05468    121.763        0.2016        -1.634       7
   2  -45.07119    119.343        0.1865        -1.562       9
   3  -45.12655     110.16        0.1085        -1.041      11
   4  -45.14977    100.855        0.0907         0.228      11
   5  -45.14622    101.606        0.2819        -0.857      10
   6  -45.15042    101.791        0.0139        -0.027       9

VASP's OSZICAR for SO2, on the final 6×6×4 k-mesh:
       N       E                     dE             d eps       ncg     rms          rms(c)
DAV:   1    -0.451580720308E+02   -0.45158E+02   -0.12078E+00  3152   0.173E+01    0.136E+00
DAV:   2    -0.451507846770E+02    0.72874E-02   -0.44831E-02  3744   0.176E+00    0.823E-01
DAV:   3    -0.451498537509E+02    0.93093E-03   -0.75559E-03  3448   0.618E-01    0.245E-01
DAV:   4    -0.451500225316E+02   -0.16878E-03   -0.83559E-04  4192   0.302E-01    0.644E-02
DAV:   5    -0.451500069710E+02    0.15561E-04   -0.11784E-04  3416   0.871E-02    0.209E-02
DAV:   6    -0.451500122868E+02   -0.53158E-05   -0.23895E-05  4320   0.567E-02    0.458E-03
DAV:   7    -0.451500125440E+02   -0.25720E-06   -0.60682E-07  2168   0.852E-03
   1 F= -.45150013E+02 E0= -.45150013E+02  d E =-.353535E-29

SO3, as DFT relaxed it:
P21/c; a 6.049, b 4.029, c 8.840, α 90.0, β 109.8, γ 90.0
S 4e 0.319 0.524 0.205
O 4e 0.787 0.304 0.940
O 4e 0.202 0.147 0.794
O 4e 0.497 0.726 0.836
S has 4 O at 1.41–1.63 Å.

The relaxation of SO3 on the coarser k-mesh, printed by the script:
step   energy/eV  volume/Å³  force/(eV/Å)  pressure/GPa  cycles
   1  -118.92251    214.047        0.2472        -1.135       9
   2  -118.93753    209.793        0.2448        -0.863      11
   3  -118.95016    202.683        0.0445         -0.02      11
   4  -118.95077    202.613        0.0092         -0.06      10

VASP's OSZICAR for SO3, on the final 6×4×3 k-mesh:
       N       E                     dE             d eps       ncg     rms          rms(c)
DAV:   1    -0.119003082777E+03   -0.11900E+03   -0.23552E+00  5402   0.172E+01    0.191E+00
DAV:   2    -0.118947590668E+03    0.55492E-01   -0.22400E-01  5824   0.368E+00    0.140E+00
DAV:   3    -0.118950010397E+03   -0.24197E-02   -0.46090E-02  5918   0.125E+00    0.947E-01
DAV:   4    -0.118951184773E+03   -0.11744E-02   -0.79509E-03  6344   0.914E-01    0.197E-01
DAV:   5    -0.118950331624E+03    0.85315E-03   -0.31835E-03  6104   0.633E-01    0.461E-02
DAV:   6    -0.118950333959E+03   -0.23349E-05   -0.36402E-04  5264   0.135E-01    0.338E-02
DAV:   7    -0.118950338743E+03   -0.47841E-05   -0.29320E-05  5104   0.400E-02
   1 F= -.11895034E+03 E0= -.11895034E+03  d E =-.764413E-18

Cr2O3, as DFT relaxed it:
R-3c; a 4.989, b 4.989, c 13.483, α 90.0, β 90.0, γ 120.0
Cr 12c 0.667 0.333 0.183
O 18e 0.968 0.635 0.083
Cr has 6 O at 1.97–2.02 Å.

The relaxation of Cr2O3 on the coarser k-mesh, printed by the script:
step   energy/eV  volume/Å³  force/(eV/Å)  pressure/GPa  cycles
   1  -125.20047     97.731         0.041        -2.183      20
   2  -125.20752     96.862         0.002         0.048      12

VASP's OSZICAR for Cr2O3, on the final 6×6×5 k-mesh:
       N       E                     dE             d eps       ncg     rms          rms(c)
DAV:   1     0.262014590290E+04    0.26201E+04   -0.46085E+04 17496   0.254E+03
DAV:   2     0.313945254536E+03   -0.23062E+04   -0.22123E+04 18536   0.123E+03
DAV:   3    -0.112412823121E+03   -0.42636E+03   -0.38889E+03 26088   0.647E+02
DAV:   4    -0.176293070369E+03   -0.63880E+02   -0.58366E+02 27296   0.270E+02
DAV:   5    -0.183429875734E+03   -0.71368E+01   -0.67294E+01 27408   0.871E+01
DAV:   6    -0.184314803498E+03   -0.88493E+00   -0.83574E+00 27376   0.275E+01    0.397E+01
DAV:   7    -0.126595461738E+03    0.57719E+02   -0.48602E+01 23544   0.126E+02    0.211E+01
DAV:   8    -0.124658445847E+03    0.19370E+01   -0.32860E+01 26400   0.821E+01    0.165E+01
DAV:   9    -0.124946204888E+03   -0.28776E+00   -0.22139E+00 26336   0.337E+01    0.139E+01
DAV:  10    -0.124740720244E+03    0.20548E+00   -0.32015E+00 27744   0.235E+01    0.843E+00
DAV:  11    -0.125186713879E+03   -0.44599E+00   -0.60008E-01 27104   0.147E+01    0.193E+00
DAV:  12    -0.125204193549E+03   -0.17480E-01   -0.23682E-01 28160   0.803E+00    0.713E-01
DAV:  13    -0.125205159195E+03   -0.96565E-03   -0.14523E-02 26944   0.229E+00    0.452E-01
DAV:  14    -0.125206910814E+03   -0.17516E-02   -0.21843E-03 28128   0.757E-01    0.130E-01
DAV:  15    -0.125207086922E+03   -0.17611E-03   -0.14173E-04 27360   0.201E-01    0.573E-02
DAV:  16    -0.125207090266E+03   -0.33440E-05   -0.12172E-04 25680   0.265E-01    0.486E-02
DAV:  17    -0.125207101781E+03   -0.11515E-04   -0.12713E-05 16480   0.654E-02    0.246E-02
DAV:  18    -0.125207115365E+03   -0.13584E-04   -0.15745E-05 15416   0.545E-02    0.749E-03
DAV:  19    -0.125207118925E+03   -0.35599E-05   -0.43018E-06 10856   0.344E-02    0.618E-03
DAV:  20    -0.125207115855E+03    0.30704E-05   -0.72442E-07  9680   0.230E-02    0.475E-03
DAV:  21    -0.125207114500E+03    0.13543E-05   -0.90516E-07  9680   0.215E-02
   1 F= -.12520711E+03 E0= -.12520711E+03  d E =-.150362E-13  mag=    12.0000

Ga2O3, as DFT relaxed it:
C2/m; a 12.222, b 3.039, c 5.808, α 90.0, β 103.8, γ 90.0
Ga 4i 0.341 0.000 0.686
Ga 4i 0.409 0.500 0.205
O 4i 0.004 0.500 0.745
O 4i 0.327 0.500 0.438
O 4i 0.166 0.000 0.109
Ga has 4 or 6 O at 1.83–2.07 Å.

The relaxation of Ga2O3 on the coarser k-mesh, printed by the script:
step  energy/eV  volume/Å³  force/(eV/Å)  pressure/GPa  cycles
   1  -99.74777     105.05        0.0953        -0.408      17
   2  -99.74947    104.726        0.0122         0.022      13

VASP's OSZICAR for Ga2O3, on the final 8×4×4 k-mesh:
       N       E                     dE             d eps       ncg     rms          rms(c)
DAV:   1    -0.997614120485E+02   -0.99761E+02   -0.30247E+00  9912   0.237E+01    0.363E+00
DAV:   2    -0.997462202522E+02    0.15192E-01   -0.45329E-01  9901   0.142E+01    0.289E+00
DAV:   3    -0.997534266805E+02   -0.72064E-02   -0.11976E-01  9965   0.482E+00    0.223E+00
DAV:   4    -0.997522765516E+02    0.11501E-02   -0.33390E-02 10845   0.389E+00    0.597E-01
DAV:   5    -0.997512183914E+02    0.10582E-02   -0.89449E-03 10850   0.184E+00    0.139E-01
DAV:   6    -0.997517642633E+02   -0.54587E-03   -0.28336E-03 10056   0.416E-01    0.154E-01
DAV:   7    -0.997512888261E+02    0.47544E-03   -0.20576E-04 10426   0.202E-01    0.132E-01
DAV:   8    -0.997514506843E+02   -0.16186E-03   -0.54677E-05 10429   0.944E-02    0.755E-02
DAV:   9    -0.997514993054E+02   -0.48621E-04   -0.34409E-05  9304   0.106E-01    0.369E-02
DAV:  10    -0.997515338468E+02   -0.34541E-04   -0.81272E-06  7008   0.274E-02    0.173E-02
DAV:  11    -0.997515446838E+02   -0.10837E-04   -0.13811E-06  5772   0.352E-02    0.903E-03
DAV:  12    -0.997515434160E+02    0.12678E-05   -0.79443E-07  5855   0.233E-02
   1 F= -.99751543E+02 E0= -.99751543E+02  d E =-.266700E-24
